# More states and competing phases in DFT: Na4SrTe2F2

DFT here is VASP in r²SCAN+rVV10.

F3, as DFT relaxed it:
Pbam; a 6.619, b 13.259, c 4.749, α 90.0, β 90.0, γ 90.0
Na 4h 0.036 0.232 0.500
Na 4g 0.194 0.881 0.000
Sr 2d 0.500 0.000 0.500
Te 4g 0.216 0.633 0.000
F 4h 0.253 0.368 0.500
Na has 6 Te/F at 2.30–3.46 Å; Sr has 6 Te/F at 2.42–3.28 Å.

The relaxation of F3 on the coarser k-mesh, printed by the script:
step   energy/eV  volume/Å³  force/(eV/Å)  pressure/GPa  cycles
   1  -215.66593    417.752        0.0802         0.038      10
   2  -215.65216    409.452        0.0804         0.725      16
   3  -215.67108    416.805        0.0093         0.038      13

VASP's OSZICAR for F3, on the final 5×4×2 k-mesh:
       N       E                     dE             d eps       ncg     rms          rms(c)
DAV:   1    -0.215700128509E+03   -0.21570E+03   -0.33031E+00  3592   0.985E+00    0.209E+01
DAV:   2    -0.215688557398E+03    0.11571E-01   -0.24251E-01  4584   0.345E+00    0.139E+01
DAV:   3    -0.215689158037E+03   -0.60064E-03   -0.15563E-01  4576   0.251E+00    0.606E+00
DAV:   4    -0.215680450429E+03    0.87076E-02   -0.62815E-02  4152   0.167E+00    0.276E+00
DAV:   5    -0.215679150899E+03    0.12995E-02   -0.44443E-03  4192   0.401E-01    0.297E-01
DAV:   6    -0.215679292736E+03   -0.14184E-03   -0.63380E-04  5096   0.204E-01    0.284E-01
DAV:   7    -0.215679178961E+03    0.11378E-03   -0.65322E-05  3760   0.421E-02    0.520E-02
DAV:   8    -0.215679121141E+03    0.57820E-04   -0.77638E-05  3808   0.627E-02    0.378E-02
DAV:   9    -0.215679125761E+03   -0.46202E-05   -0.98272E-06  2456   0.238E-02
   1 F= -.21567913E+03 E0= -.21567913E+03  d E =-.567356E-23

S60, as DFT relaxed it:
C2/m; a 25.994, b 4.580, c 6.634, α 90.0, β 94.8, γ 90.0
Na 4i 0.376 0.000 0.961
Na 4i 0.127 0.500 0.546
Na 4i 0.061 0.000 0.769
Na 2b 0.000 0.500 0.000
Na 2d 0.000 0.500 0.500
Sr 4i 0.272 0.500 0.705
Te 4i 0.066 0.000 0.273
Te 4i 0.183 0.000 0.818
F 4i 0.298 0.000 0.605
F 4i 0.061 0.500 0.770
Na has 5 or 6 Te/F at 2.27–3.33 Å; Sr has 7 Te/F at 2.49–3.76 Å.

The relaxation of S60 on the coarser k-mesh, printed by the script:
step   energy/eV  volume/Å³  force/(eV/Å)  pressure/GPa  cycles
   1  -215.84287    396.171        0.0871         0.073      12
   2  -215.83198    388.294        0.0881         0.722      17
   3  -215.85251    393.508        0.0509         0.099      11
   4  -215.85351    393.828        0.0391         0.053      17
   5  -215.85435    393.564        0.0194         0.045      18

VASP's OSZICAR for S60, on the final 5×4×2 k-mesh:
       N       E                     dE             d eps       ncg     rms          rms(c)
DAV:   1    -0.215897197942E+03   -0.21590E+03   -0.31061E+00  4408   0.108E+01    0.176E+01
DAV:   2    -0.215886483734E+03    0.10714E-01   -0.38071E-01  4928   0.437E+00    0.112E+01
DAV:   3    -0.215872609933E+03    0.13874E-01   -0.12269E-01  5800   0.318E+00    0.287E+00
DAV:   4    -0.215870358563E+03    0.22514E-02   -0.49646E-02  5080   0.152E+00    0.182E+00
DAV:   5    -0.215868551900E+03    0.18067E-02   -0.34497E-03  5832   0.460E-01    0.206E-01
DAV:   6    -0.215868505901E+03    0.45999E-04   -0.13441E-03  5224   0.202E-01    0.333E-01
DAV:   7    -0.215868262209E+03    0.24369E-03   -0.17160E-04  5808   0.862E-02    0.924E-02
DAV:   8    -0.215868107460E+03    0.15475E-03   -0.81425E-05  5576   0.696E-02    0.368E-02
DAV:   9    -0.215868089281E+03    0.18179E-04   -0.29645E-05  4640   0.319E-02    0.119E-02
DAV:  10    -0.215868085957E+03    0.33235E-05   -0.51907E-06  2880   0.166E-02
   1 F= -.21586809E+03 E0= -.21586809E+03  d E =-.246160E-27

S75, as DFT relaxed it:
P1; a 4.582, b 13.320, c 20.145, α 91.3, β 90.8, γ 99.6
Na 0.468 0.951 0.843
Na 0.251 0.469 0.330
Na 0.804 0.590 0.416
Na 0.910 0.823 0.920
Na 0.345 0.699 0.836
Na 0.356 0.704 0.001
Na 0.480 0.955 0.002
Na 0.237 0.457 0.498
Na 0.232 0.456 0.004
Na 0.799 0.585 0.083
Na 0.896 0.823 0.596
Na 0.348 0.705 0.504
Na 0.339 0.699 0.671
Na 0.450 0.949 0.683
Na 0.244 0.464 0.163
Na 0.617 0.242 0.921
Na 0.491 0.958 0.164
Na 0.216 0.450 0.667
Na 0.781 0.577 0.751
Na 0.929 0.833 0.246
Na 0.364 0.709 0.166
Na 0.364 0.713 0.333
Na 0.508 0.963 0.322
Na 0.222 0.453 0.829
Sr 0.051 0.135 0.763
Sr 0.628 0.273 0.583
Sr 0.117 0.162 0.406
Sr 0.663 0.289 0.244
Sr 0.469 0.981 0.505
Sr 0.076 0.138 0.082
Te 0.784 0.579 0.584
Te 0.900 0.821 0.758
Te 0.706 0.351 0.406
Te 0.038 0.082 0.923
Te 0.806 0.589 0.248
Te 0.920 0.839 0.419
Te 0.675 0.334 0.078
Te 0.986 0.065 0.610
Te 0.785 0.569 0.918
Te 0.923 0.833 0.083
Te 0.654 0.330 0.754
Te 0.067 0.087 0.245
F 0.514 0.064 0.766
F 0.164 0.343 0.579
F 0.305 0.591 0.416
F 0.412 0.826 0.921
F 0.597 0.071 0.402
F 0.195 0.355 0.245
F 0.299 0.584 0.083
F 0.398 0.831 0.586
F 0.542 0.068 0.084
F 0.415 0.157 0.501
F 0.280 0.576 0.750
F 0.430 0.835 0.248
Na has 4 to 6 Te/F at 2.12–3.59 Å; Sr has 5 to 7 Te/F at 2.33–3.51 Å.

The relaxation of S75 on the coarser k-mesh, printed by the script:
step   energy/eV  volume/Å³  force/(eV/Å)  pressure/GPa  cycles
   1  -647.09097   1214.143        0.0863         0.112      14
   2  -647.03567   1238.584        0.0823        -0.541      13
   3  -647.11746   1211.874        0.0332         0.047      15

VASP's OSZICAR for S75, on the final 5×2×1 k-mesh:
       N       E                     dE             d eps       ncg     rms          rms(c)
DAV:   1    -0.647468205184E+03   -0.64747E+03   -0.90225E+00  3570   0.125E+01    0.232E+01
DAV:   2    -0.647452581053E+03    0.15624E-01   -0.16133E+00  4050   0.554E+00    0.150E+01
DAV:   3    -0.647397733410E+03    0.54848E-01   -0.41413E-01  4350   0.380E+00    0.281E+00
DAV:   4    -0.647390019708E+03    0.77137E-02   -0.15995E-01  4050   0.172E+00    0.189E+00
DAV:   5    -0.647386005675E+03    0.40140E-02   -0.19156E-02  4680   0.556E-01    0.578E-01
DAV:   6    -0.647384407320E+03    0.15984E-02   -0.42632E-03  4425   0.279E-01    0.438E-01
DAV:   7    -0.647383539318E+03    0.86800E-03   -0.10464E-03  4530   0.132E-01    0.901E-02
DAV:   8    -0.647383438761E+03    0.10056E-03   -0.42377E-04  4515   0.105E-01    0.650E-02
DAV:   9    -0.647383428915E+03    0.98458E-05   -0.80801E-05  3405   0.303E-02
   1 F= -.64738343E+03 E0= -.64738343E+03  d E =-.640131E-26

S98, as DFT relaxed it:
Pm; a 4.613, b 4.611, c 18.972, α 90.0, β 90.0, γ 90.0
Na 1b 0.053 0.500 0.011
Na 1b 0.054 0.500 0.509
Na 1a 0.555 0.000 0.010
Na 1b 0.055 0.500 0.760
Na 1a 0.555 0.000 0.760
Na 1a 0.054 0.000 0.634
Na 1a 0.055 0.000 0.882
Na 1a 0.553 0.000 0.509
Sr 1b 0.553 0.500 0.183
Sr 1a 0.053 0.000 0.358
Te 1a 0.053 0.000 0.189
Te 1b 0.553 0.500 0.381
Te 1b 0.554 0.500 0.624
Te 1b 0.555 0.500 0.873
F 1a 0.055 0.000 0.998
F 1b 0.553 0.500 0.061
F 1a 0.053 0.000 0.492
F 1a 0.055 0.000 0.751
Na has 5 or 6 Te/F at 2.21–3.49 Å; Sr has 5 or 6 Te/F at 2.31–3.29 Å.

The relaxation of S98 on the coarser k-mesh, printed by the script:
step   energy/eV  volume/Å³  force/(eV/Å)  pressure/GPa  cycles
   1  -215.61768    404.147         0.116           0.1      13
   2  -215.60053    412.281        0.1085        -0.524      13
   3  -215.62505    403.464        0.0171         0.058      17

VASP's OSZICAR for S98, on the final 5×5×2 k-mesh:
       N       E                     dE             d eps       ncg     rms          rms(c)
DAV:   1    -0.215672276764E+03   -0.21567E+03   -0.31066E+00  3600   0.103E+01    0.192E+01
DAV:   2    -0.215666972242E+03    0.53045E-02   -0.29584E-01  4192   0.381E+00    0.124E+01
DAV:   3    -0.215660899592E+03    0.60726E-02   -0.12307E-01  4496   0.254E+00    0.389E+00
DAV:   4    -0.215655864474E+03    0.50351E-02   -0.41337E-02  4432   0.140E+00    0.155E+00
DAV:   5    -0.215654735552E+03    0.11289E-02   -0.30018E-03  4504   0.328E-01    0.128E-01
DAV:   6    -0.215654600465E+03    0.13509E-03   -0.67820E-04  4752   0.169E-01    0.341E-01
DAV:   7    -0.215654374571E+03    0.22589E-03   -0.10964E-04  4544   0.697E-02    0.707E-02
DAV:   8    -0.215654389205E+03   -0.14635E-04   -0.56466E-05  4152   0.438E-02    0.221E-02
DAV:   9    -0.215654358618E+03    0.30587E-04   -0.11759E-05  3504   0.196E-02    0.115E-02
DAV:  10    -0.215654353235E+03    0.53833E-05   -0.70808E-06  2952   0.119E-02
   1 F= -.21565435E+03 E0= -.21565435E+03  d E =-.147058E-38

S3, as DFT relaxed it:
Pm; a 13.922, b 4.649, c 19.084, α 90.0, β 104.0, γ 90.0
Na 1a 0.763 0.000 0.362
Na 1b 0.286 0.500 0.000
Na 1b 0.812 0.500 0.499
Na 1a 0.161 0.000 0.036
Na 1b 0.567 0.500 0.754
Na 1a 0.400 0.000 0.753
Na 1a 0.853 0.000 0.625
Na 1a 0.607 0.000 0.878
Na 1a 0.648 0.000 0.499
Na 1b 0.656 0.500 0.025
Na 1b 0.153 0.500 0.506
Na 1b 0.899 0.500 0.749
Na 1a 0.734 0.000 0.755
Na 1a 0.192 0.000 0.625
Na 1a 0.951 0.000 0.873
Na 1a 0.978 0.000 0.503
Na 1a 0.442 0.000 0.359
Na 1b 0.011 0.500 0.000
Na 1b 0.486 0.500 0.500
Na 1b 0.233 0.500 0.750
Na 1a 0.064 0.000 0.746
Na 1a 0.528 0.000 0.627
Na 1a 0.263 0.000 0.873
Na 1a 0.324 0.000 0.503
Sr 1b 0.218 0.500 0.195
Sr 1b 0.552 0.500 0.208
Sr 1a 0.104 0.000 0.360
Sr 1a 0.482 0.000 0.029
Sr 1b 0.878 0.500 0.204
Sr 1a 0.832 0.000 0.026
Te 1a 0.378 0.000 0.179
Te 1b 0.610 0.500 0.382
Te 1b 0.691 0.500 0.630
Te 1b 0.441 0.500 0.883
Te 1a 0.709 0.000 0.181
Te 1b 0.944 0.500 0.381
Te 1b 0.024 0.500 0.623
Te 1b 0.779 0.500 0.883
Te 1a 0.039 0.000 0.180
Te 1b 0.276 0.500 0.378
Te 1b 0.359 0.500 0.627
Te 1b 0.104 0.500 0.866
F 1a 0.647 0.000 0.998
F 1b 0.170 0.500 0.065
F 1a 0.815 0.000 0.501
F 1a 0.567 0.000 0.754
F 1a 0.989 0.000 0.993
F 1b 0.517 0.500 0.073
F 1a 0.150 0.000 0.496
F 1a 0.898 0.000 0.749
F 1a 0.303 0.000 0.993
F 1b 0.829 0.500 0.072
F 1a 0.485 0.000 0.503
F 1a 0.233 0.000 0.749
Na has 5 to 8 Te/F at 2.22–3.72 Å; Sr has 6 or 8 Te/F at 2.41–3.76 Å.

The relaxation of S3 on the coarser k-mesh, printed by the script:
step   energy/eV  volume/Å³  force/(eV/Å)  pressure/GPa  cycles
   1  -647.84858    1195.27        0.1117         0.157      13
   2  -647.80418   1219.334        0.1103        -0.533      14
   3  -647.86498   1196.752        0.0461         0.094      27
   4  -647.86768    1198.45        0.0157         0.014      17

VASP's OSZICAR for S3, on the final 5×2×2 k-mesh:
       N       E                     dE             d eps       ncg     rms          rms(c)
DAV:   1    -0.648360765386E+03   -0.64836E+03   -0.92117E+00  6930   0.103E+01    0.241E+01
DAV:   2    -0.648335440740E+03    0.25325E-01   -0.93875E-01  8055   0.431E+00    0.148E+01
DAV:   3    -0.648313224426E+03    0.22216E-01   -0.30825E-01  9045   0.292E+00    0.245E+00
DAV:   4    -0.648305230986E+03    0.79934E-02   -0.11880E-01  8550   0.144E+00    0.203E+00
DAV:   5    -0.648302419435E+03    0.28116E-02   -0.89857E-03  8595   0.379E-01    0.486E-01
DAV:   6    -0.648301383668E+03    0.10358E-02   -0.23608E-03  9465   0.225E-01    0.393E-01
DAV:   7    -0.648300964834E+03    0.41883E-03   -0.50681E-04  8085   0.733E-02    0.143E-01
DAV:   8    -0.648300746277E+03    0.21856E-03   -0.11864E-04  8040   0.611E-02    0.564E-02
DAV:   9    -0.648300664831E+03    0.81446E-04   -0.35587E-05  6375   0.318E-02    0.228E-02
DAV:  10    -0.648300601964E+03    0.62867E-04   -0.24047E-05  5550   0.206E-02    0.867E-03
DAV:  11    -0.648300604770E+03   -0.28060E-05   -0.75347E-06  4125   0.133E-02
   1 F= -.64830060E+03 E0= -.64830060E+03  d E =-.407497E-23

S4, as DFT relaxed it:
Pm; a 13.920, b 4.647, c 19.084, α 90.0, β 104.1, γ 90.0
Na 1a 0.427 0.000 0.358
Na 1b 0.283 0.500 0.000
Na 1b 0.476 0.500 0.499
Na 1a 0.162 0.000 0.041
Na 1b 0.565 0.500 0.754
Na 1a 0.399 0.000 0.754
Na 1a 0.520 0.000 0.627
Na 1a 0.607 0.000 0.878
Na 1a 0.314 0.000 0.496
Na 1b 0.655 0.500 0.022
Na 1b 0.817 0.500 0.508
Na 1b 0.898 0.500 0.750
Na 1a 0.733 0.000 0.754
Na 1a 0.855 0.000 0.626
Na 1a 0.952 0.000 0.873
Na 1a 0.642 0.000 0.505
Na 1a 0.108 0.000 0.359
Na 1b 0.013 0.500 0.000
Na 1b 0.152 0.500 0.498
Na 1b 0.232 0.500 0.749
Na 1a 0.064 0.000 0.745
Na 1a 0.195 0.000 0.625
Na 1a 0.260 0.000 0.873
Na 1a 0.990 0.000 0.504
Sr 1b 0.214 0.500 0.199
Sr 1b 0.546 0.500 0.205
Sr 1a 0.768 0.000 0.362
Sr 1a 0.480 0.000 0.027
Sr 1b 0.886 0.500 0.204
Sr 1a 0.833 0.000 0.026
Te 1a 0.376 0.000 0.179
Te 1b 0.274 0.500 0.377
Te 1b 0.359 0.500 0.629
Te 1b 0.440 0.500 0.884
Te 1a 0.709 0.000 0.183
Te 1b 0.609 0.500 0.383
Te 1b 0.690 0.500 0.628
Te 1b 0.778 0.500 0.883
Te 1a 0.038 0.000 0.178
Te 1b 0.941 0.500 0.382
Te 1b 0.023 0.500 0.623
Te 1b 0.103 0.500 0.865
F 1a 0.647 0.000 0.999
F 1b 0.170 0.500 0.067
F 1a 0.480 0.000 0.503
F 1a 0.566 0.000 0.755
F 1a 0.989 0.000 0.992
F 1b 0.518 0.500 0.072
F 1a 0.812 0.000 0.498
F 1a 0.896 0.000 0.749
F 1a 0.302 0.000 0.993
F 1b 0.825 0.500 0.072
F 1a 0.151 0.000 0.501
F 1a 0.233 0.000 0.749
Na has 5 to 8 Te/F at 2.22–3.78 Å; Sr has 6 or 8 Te/F at 2.42–3.81 Å.

The relaxation of S4 on the coarser k-mesh, printed by the script:
step   energy/eV  volume/Å³  force/(eV/Å)  pressure/GPa  cycles
   1  -647.81971   1195.999        0.1105         0.161      11
   2  -647.77626   1220.079        0.1081        -0.533      15
   3  -647.83771   1197.406        0.0211         0.064      14

VASP's OSZICAR for S4, on the final 5×2×2 k-mesh:
       N       E                     dE             d eps       ncg     rms          rms(c)
DAV:   1    -0.648338184420E+03   -0.64834E+03   -0.93100E+00  6945   0.105E+01    0.255E+01
DAV:   2    -0.648308994297E+03    0.29190E-01   -0.98188E-01  8115   0.432E+00    0.157E+01
DAV:   3    -0.648282896401E+03    0.26098E-01   -0.32481E-01  9000   0.301E+00    0.285E+00
DAV:   4    -0.648274743142E+03    0.81533E-02   -0.12370E-01  8310   0.148E+00    0.220E+00
DAV:   5    -0.648271369669E+03    0.33735E-02   -0.10024E-02  8790   0.423E-01    0.325E-01
DAV:   6    -0.648270792353E+03    0.57732E-03   -0.29338E-03  9120   0.222E-01    0.482E-01
DAV:   7    -0.648270482651E+03    0.30970E-03   -0.45006E-04  8100   0.675E-02    0.253E-01
DAV:   8    -0.648270311909E+03    0.17074E-03   -0.11861E-04  7785   0.625E-02    0.184E-01
DAV:   9    -0.648270047501E+03    0.26441E-03   -0.48657E-05  6585   0.561E-02    0.307E-02
DAV:  10    -0.648270018160E+03    0.29341E-04   -0.45183E-05  6675   0.236E-02    0.155E-02
DAV:  11    -0.648270018223E+03   -0.62384E-07   -0.45026E-06  4140   0.109E-02
   1 F= -.64827002E+03 E0= -.64827002E+03  d E =-.311675E-12

S5, as DFT relaxed it:
P1; a 6.567, b 10.371, c 19.039, α 96.3, β 99.9, γ 108.5
Na 0.362 0.133 0.015
Na 0.681 0.310 0.503
Na 0.852 0.400 0.752
Na 0.353 0.400 0.753
Na 0.103 0.523 0.625
Na 0.266 0.617 0.875
Na 0.190 0.310 0.503
Na 0.594 0.770 0.359
Na 0.026 0.508 0.013
Na 0.363 0.655 0.503
Na 0.520 0.732 0.752
Na 0.019 0.732 0.750
Na 0.773 0.862 0.626
Na 0.939 0.930 0.876
Na 0.854 0.655 0.503
Na 0.256 0.100 0.359
Na 0.698 0.822 0.020
Na 0.019 0.981 0.498
Na 0.201 0.823 0.024
Na 0.189 0.065 0.753
Na 0.688 0.065 0.753
Na 0.434 0.186 0.627
Na 0.602 0.274 0.874
Na 0.518 0.981 0.498
Sr 0.643 0.041 0.201
Sr 0.926 0.434 0.359
Sr 0.875 0.156 0.025
Sr 0.322 0.382 0.204
Sr 0.527 0.491 0.025
Sr 0.994 0.722 0.201
Te 0.805 0.374 0.178
Te 0.771 0.108 0.379
Te 0.938 0.192 0.628
Te 0.106 0.276 0.882
Te 0.473 0.703 0.178
Te 0.441 0.442 0.382
Te 0.603 0.524 0.626
Te 0.762 0.604 0.877
Te 0.135 0.045 0.179
Te 0.106 0.773 0.379
Te 0.270 0.856 0.627
Te 0.445 0.945 0.878
F 0.347 0.652 0.994
F 0.568 0.006 0.068
F 0.016 0.480 0.495
F 0.184 0.566 0.751
F 0.016 0.974 0.995
F 0.235 0.336 0.071
F 0.689 0.819 0.502
F 0.855 0.898 0.751
F 0.682 0.314 0.994
F 0.892 0.669 0.068
F 0.352 0.146 0.502
F 0.519 0.232 0.751
Na has 5 to 8 Te/F at 2.20–3.74 Å; Sr has 6 or 8 Te/F at 2.40–3.69 Å.

The relaxation of S5 on the coarser k-mesh, printed by the script:
step   energy/eV  volume/Å³  force/(eV/Å)  pressure/GPa  cycles
   1  -648.10216   1194.272        0.1235         0.065      13
   2  -648.05436   1170.544        0.1288         0.816      16
   3  -648.11906   1192.948        0.0253         0.025      14

VASP's OSZICAR for S5, on the final 4×3×2 k-mesh:
       N       E                     dE             d eps       ncg     rms          rms(c)
DAV:   1    -0.648262729161E+03   -0.64826E+03   -0.92810E+00  7956   0.104E+01    0.248E+01
DAV:   2    -0.648240265887E+03    0.22463E-01   -0.91929E-01  9216   0.442E+00    0.151E+01
DAV:   3    -0.648219902302E+03    0.20364E-01   -0.30207E-01 10116   0.286E+00    0.239E+00
DAV:   4    -0.648212071151E+03    0.78312E-02   -0.10814E-01  9684   0.143E+00    0.190E+00
DAV:   5    -0.648209507898E+03    0.25633E-02   -0.96055E-03 10152   0.393E-01    0.495E-01
DAV:   6    -0.648208467782E+03    0.10401E-02   -0.21479E-03 11460   0.223E-01    0.299E-01
DAV:   7    -0.648207963463E+03    0.50432E-03   -0.41168E-04  9504   0.732E-02    0.788E-02
DAV:   8    -0.648207993350E+03   -0.29886E-04   -0.11880E-04  9288   0.462E-02    0.702E-02
DAV:   9    -0.648207874655E+03    0.11869E-03   -0.12316E-05  5640   0.266E-02    0.137E-02
DAV:  10    -0.648207829979E+03    0.44676E-04   -0.14330E-05  5184   0.162E-02    0.670E-03
DAV:  11    -0.648207827884E+03    0.20951E-05   -0.62059E-06  4596   0.140E-02
   1 F= -.64820783E+03 E0= -.64820783E+03  d E =-.374172E-37

S24, as DFT relaxed it:
Pm; a 4.651, b 4.653, c 18.428, α 90.0, β 90.0, γ 90.0
Na 1a 0.946 0.000 0.365
Na 1b 0.945 0.500 0.017
Na 1b 0.945 0.500 0.498
Na 1b 0.946 0.500 0.749
Na 1a 0.446 0.000 0.749
Na 1a 0.946 0.000 0.624
Na 1a 0.945 0.000 0.873
Na 1a 0.445 0.000 0.498
Sr 1b 0.445 0.500 0.209
Sr 1a 0.445 0.000 0.029
Te 1a 0.945 0.000 0.175
Te 1b 0.445 0.500 0.381
Te 1b 0.446 0.500 0.629
Te 1b 0.446 0.500 0.883
F 1a 0.945 0.000 0.992
F 1b 0.445 0.500 0.071
F 1a 0.945 0.000 0.501
F 1a 0.946 0.000 0.752
Na has 6 or 8 Te/F at 2.20–3.72 Å; Sr has 6 or 8 Te/F at 2.42–3.56 Å.

The relaxation of S24 on the coarser k-mesh, printed by the script:
step   energy/eV  volume/Å³  force/(eV/Å)  pressure/GPa  cycles
   1  -215.91626    398.781        0.0783         0.096      10
   2  -215.89841    406.809        0.0772        -0.609      13
   3   -215.9205    398.785        0.0135         0.033      16

VASP's OSZICAR for S24, on the final 5×5×2 k-mesh:
       N       E                     dE             d eps       ncg     rms          rms(c)
DAV:   1    -0.215972145583E+03   -0.21597E+03   -0.31454E+00  3592   0.102E+01    0.187E+01
DAV:   2    -0.215961519061E+03    0.10627E-01   -0.27543E-01  4424   0.379E+00    0.118E+01
DAV:   3    -0.215955582845E+03    0.59362E-02   -0.10991E-01  4568   0.246E+00    0.311E+00
DAV:   4    -0.215951426745E+03    0.41561E-02   -0.37552E-02  4288   0.135E+00    0.168E+00
DAV:   5    -0.215950196946E+03    0.12298E-02   -0.26823E-03  4416   0.355E-01    0.203E-01
DAV:   6    -0.215950157857E+03    0.39089E-04   -0.67955E-04  4568   0.182E-01    0.280E-01
DAV:   7    -0.215950018885E+03    0.13897E-03   -0.79174E-05  4088   0.519E-02    0.811E-02
DAV:   8    -0.215949913833E+03    0.10505E-03   -0.30672E-05  3888   0.446E-02    0.382E-02
DAV:   9    -0.215949908950E+03    0.48826E-05   -0.12058E-05  3288   0.209E-02
   1 F= -.21594991E+03 E0= -.21594991E+03  d E =-.765783E-31

S218, as DFT relaxed it:
I4/mmm; a 10.721, b 10.721, c 6.758, α 90.0, β 90.0, γ 90.0
Na 8j 0.812 0.500 0.000
Na 8f 0.750 0.250 0.250
Sr 4e 0.000 0.000 0.261
Te 8i 0.000 0.276 0.000
F 8h 0.868 0.132 0.500
Na has 6 Te/F at 2.40–3.40 Å; Sr has 8 Te/F at 2.57–3.44 Å.

The relaxation of S218 on the coarser k-mesh, printed by the script:
step   energy/eV  volume/Å³  force/(eV/Å)  pressure/GPa  cycles
   1  -215.73758    389.035        0.0786         0.059      10
   2  -215.72365    381.305        0.0763         0.796      17
   3  -215.74411    388.358        0.0117         0.014      12

VASP's OSZICAR for S218, on the final 4×3×3 k-mesh:
       N       E                     dE             d eps       ncg     rms          rms(c)
DAV:   1    -0.215785140450E+03   -0.21579E+03   -0.33741E+00  2560   0.103E+01    0.205E+01
DAV:   2    -0.215757164232E+03    0.27976E-01   -0.24820E-01  3072   0.382E+00    0.130E+01
DAV:   3    -0.215750981922E+03    0.61823E-02   -0.12346E-01  3152   0.244E+00    0.408E+00
DAV:   4    -0.215747004515E+03    0.39774E-02   -0.44635E-02  3016   0.139E+00    0.268E+00
DAV:   5    -0.215745465186E+03    0.15393E-02   -0.34525E-03  3368   0.411E-01    0.148E-01
DAV:   6    -0.215745382877E+03    0.82310E-04   -0.44577E-04  3328   0.162E-01    0.113E-01
DAV:   7    -0.215745207379E+03    0.17550E-03   -0.48618E-05  3064   0.401E-02    0.131E-01
DAV:   8    -0.215745208449E+03   -0.10702E-05   -0.25545E-05  2528   0.311E-02
   1 F= -.21574521E+03 E0= -.21574521E+03  d E =-.182195E-33

SrTe, as DFT relaxed it:
Fm-3m; a 6.675, b 6.675, c 6.675, α 90.0, β 90.0, γ 90.0
Sr 4a 0.000 0.000 0.000
Te 4b 0.500 0.000 0.000
Sr has 6 Te at 3.34 Å.

The relaxation of SrTe on the coarser k-mesh, printed by the script:
step  energy/eV  volume/Å³  force/(eV/Å)  pressure/GPa  cycles
   1  -48.86902     75.584             0        -0.584       8
   2   -48.8712     74.083             0         0.127       9
   3   -48.8713     74.343             0        -0.005      11

VASP's OSZICAR for SrTe, on the final 6×6×6 k-mesh:
       N       E                     dE             d eps       ncg     rms          rms(c)
DAV:   1    -0.488776327884E+02   -0.48878E+02   -0.58018E-01  1024   0.254E+00    0.937E+00
DAV:   2    -0.488741070610E+02    0.35257E-02   -0.18312E-02  1344   0.514E-01    0.522E+00
DAV:   3    -0.488733637514E+02    0.74331E-03   -0.12140E-02  1296   0.354E-01    0.555E-01
DAV:   4    -0.488731716392E+02    0.19211E-03   -0.13769E-03  1136   0.143E-01    0.673E-01
DAV:   5    -0.488731869327E+02   -0.15293E-04   -0.83098E-05  1392   0.397E-02    0.197E-01
DAV:   6    -0.488731865141E+02    0.41859E-06   -0.91543E-06  1312   0.111E-02    0.131E-02
DAV:   7    -0.488731868770E+02   -0.36290E-06   -0.11285E-06  1280   0.377E-03
   1 F= -.48873187E+02 E0= -.48873187E+02  d E =-.100923E-46

Na3TeF, as DFT relaxed it:
Pm-3m; a 4.632, b 4.632, c 4.632, α 90.0, β 90.0, γ 90.0
Na 3d 0.000 0.500 0.000
Te 1b 0.500 0.500 0.500
F 1a 0.000 0.000 0.000
Na has 6 Te/F at 2.32–3.28 Å.

The relaxation of Na3TeF on the coarser k-mesh, printed by the script:
step  energy/eV  volume/Å³  force/(eV/Å)  pressure/GPa  cycles
   1  -47.28459    100.477             0        -0.299      10
   2  -47.28487      98.48             0         0.412      12
   3  -47.28572     99.414             0         0.069      13

VASP's OSZICAR for Na3TeF, on the final 5×5×5 k-mesh:
       N       E                     dE             d eps       ncg     rms          rms(c)
DAV:   1    -0.473030623700E+02   -0.47303E+02   -0.67093E-01   728   0.670E+00    0.128E+00
DAV:   2    -0.472987272653E+02    0.43351E-02   -0.52449E-02   880   0.252E+00    0.128E+00
DAV:   3    -0.472974994188E+02    0.12278E-02   -0.32311E-03   960   0.695E-01    0.665E-01
DAV:   4    -0.472966014140E+02    0.89800E-03   -0.56838E-04   920   0.361E-01    0.130E-01
DAV:   5    -0.472962681169E+02    0.33330E-03   -0.10654E-04   936   0.885E-02    0.174E-02
DAV:   6    -0.472961473988E+02    0.12072E-03   -0.18435E-05   952   0.548E-02    0.172E-02
DAV:   7    -0.472961296297E+02    0.17769E-04   -0.35684E-06   736   0.209E-02    0.830E-03
DAV:   8    -0.472961200078E+02    0.96219E-05   -0.36680E-07   544   0.609E-03    0.310E-03
DAV:   9    -0.472961231688E+02   -0.31610E-05   -0.92856E-08   504   0.265E-03    0.563E-04
DAV:  10    -0.472961232476E+02   -0.78825E-07   -0.30279E-08   488   0.256E-03
   1 F= -.47296123E+02 E0= -.47296123E+02  d E =-.236603E-19

NaF, as DFT relaxed it:
Fm-3m; a 4.555, b 4.555, c 4.555, α 90.0, β 90.0, γ 90.0
Na 4a 0.000 0.000 0.000
F 4b 0.500 0.000 0.000
Na has 6 F at 2.28 Å.

The relaxation of NaF on the coarser k-mesh, printed by the script:
step  energy/eV  volume/Å³  force/(eV/Å)  pressure/GPa  cycles
   1  -12.08135     24.774             0        -2.344       9
   2  -12.08741     24.282             0        -1.386      10
   3   -12.0907     23.555             0         0.285      10
   4  -12.09071     23.632             0         0.084      18

VASP's OSZICAR for NaF, on the final 9×9×9 k-mesh:
       N       E                     dE             d eps       ncg     rms          rms(c)
DAV:   1    -0.120941540477E+02   -0.12094E+02   -0.26534E-01  2976   0.308E+00    0.289E-01
DAV:   2    -0.120916331489E+02    0.25209E-02   -0.72947E-03  2736   0.716E-01    0.126E-01
DAV:   3    -0.120910281375E+02    0.60501E-03   -0.88004E-04  3024   0.324E-01    0.437E-02
DAV:   4    -0.120908404720E+02    0.18767E-03   -0.11270E-04  2720   0.104E-01    0.104E-02
DAV:   5    -0.120907460086E+02    0.94463E-04   -0.17685E-05  2976   0.418E-02    0.284E-03
DAV:   6    -0.120907311544E+02    0.14854E-04   -0.19616E-06  2832   0.106E-02    0.167E-03
DAV:   7    -0.120907279452E+02    0.32092E-05   -0.16624E-07  2832   0.310E-03    0.150E-04
DAV:   8    -0.120907285882E+02   -0.64298E-06   -0.28248E-09  1728   0.507E-04    0.450E-05
DAV:   9    -0.120907285281E+02    0.60046E-07   -0.77669E-10  1440   0.274E-04
   1 F= -.12090729E+02 E0= -.12090729E+02  d E =-.175823E-14

SrF2, as DFT relaxed it:
Fm-3m; a 5.764, b 5.764, c 5.764, α 90.0, β 90.0, γ 90.0
Sr 4a 0.000 0.000 0.000
F 8c 0.250 0.250 0.750
Sr has 8 F at 2.50 Å.

The relaxation of SrF2 on the coarser k-mesh, printed by the script:
step  energy/eV  volume/Å³  force/(eV/Å)  pressure/GPa  cycles
   1  -38.00728     48.852             0        -1.461       7
   2  -38.01174     47.881             0        -0.014      10

VASP's OSZICAR for SrF2, on the final 7×7×7 k-mesh:
       N       E                     dE             d eps       ncg     rms          rms(c)
DAV:   1    -0.380166466031E+02   -0.38017E+02   -0.39152E-01  1280   0.457E+00    0.813E+00
DAV:   2    -0.380125246874E+02    0.41219E-02   -0.15945E-02  1968   0.120E+00    0.463E+00
DAV:   3    -0.380125362579E+02   -0.11570E-04   -0.47143E-03  1280   0.352E-01    0.443E-01
DAV:   4    -0.380124560120E+02    0.80246E-04   -0.42350E-04  1728   0.168E-01    0.295E-01
DAV:   5    -0.380124707223E+02   -0.14710E-04   -0.31197E-05  1616   0.370E-02    0.129E-01
DAV:   6    -0.380124706762E+02    0.46125E-07   -0.71679E-06  1792   0.137E-02
   1 F= -.38012471E+02 E0= -.38012471E+02  d E =-.384841E-11

Na6SrTe3F2, as DFT relaxed it:
C2/m; a 26.113, b 4.661, c 9.275, α 90.0, β 100.8, γ 90.0
Na 4i 0.412 0.000 0.952
Na 4i 0.410 0.500 0.697
Na 4i 0.092 0.500 0.547
Na 4i 0.090 0.000 0.791
Na 4i 0.196 0.000 0.594
Na 2c 0.000 0.000 0.500
Na 2a 0.000 0.000 0.000
Sr 4i 0.305 0.500 0.892
Te 4i 0.000 0.500 0.752
Te 4i 0.322 0.000 0.656
Te 4i 0.177 0.500 0.844
F 4i 0.089 0.000 0.547
F 4i 0.406 0.500 0.951
Na has 6 Te/F at 2.26–3.39 Å; Sr has 6 Te/F at 2.58–3.35 Å.

The relaxation of Na6SrTe3F2 on the coarser k-mesh, printed by the script:
step   energy/eV  volume/Å³  force/(eV/Å)  pressure/GPa  cycles
   1  -286.46613    555.097        0.0827         0.099      13
   2  -286.44263    566.272        0.0827        -0.515      11
   3  -286.47529    554.532        0.0233         0.048      14

VASP's OSZICAR for Na6SrTe3F2, on the final 5×3×2 k-mesh:
       N       E                     dE             d eps       ncg     rms          rms(c)
DAV:   1    -0.286656768534E+03   -0.28666E+03   -0.41870E+00  4100   0.965E+00    0.184E+01
DAV:   2    -0.286640572831E+03    0.16196E-01   -0.38135E-01  4760   0.397E+00    0.121E+01
DAV:   3    -0.286633854689E+03    0.67181E-02   -0.16928E-01  5268   0.265E+00    0.403E+00
DAV:   4    -0.286627688965E+03    0.61657E-02   -0.64490E-02  5136   0.160E+00    0.237E+00
DAV:   5    -0.286625698333E+03    0.19906E-02   -0.40647E-03  4936   0.359E-01    0.183E-01
DAV:   6    -0.286625465788E+03    0.23254E-03   -0.91674E-04  5784   0.192E-01    0.226E-01
DAV:   7    -0.286625230983E+03    0.23481E-03   -0.12792E-04  4696   0.539E-02    0.946E-02
DAV:   8    -0.286625222865E+03    0.81178E-05   -0.79200E-05  5032   0.615E-02    0.396E-02
DAV:   9    -0.286625155260E+03    0.67604E-04   -0.19336E-05  3944   0.248E-02    0.325E-02
DAV:  10    -0.286625167651E+03   -0.12391E-04   -0.89352E-06  2840   0.153E-02    0.209E-02
DAV:  11    -0.286625172389E+03   -0.47384E-05   -0.19220E-06  2416   0.140E-02
   1 F= -.28662517E+03 E0= -.28662517E+03  d E =-.585303E-18
